# A shear to the peak of the stress for F2-1: Cs16ScGaFeCoH28

Its self-consistent runs. A gap that is reported also takes in k-points off these meshes
| Program | Functional | Cutoff (eV) | Cell | Å³/atom | k-points | Energy (eV) | Band edges on its mesh (eV) | Pressure (GPa) | Largest force (eV/Å) |
| --- | --- | --- | --- | --- | --- | --- | --- | --- | --- |
| Our DFT code | r2scan+rvv10 (spin) | 500 | Cs16Sc1Fe1Co1Ga1H28 | 23.480 | 10 | −106941.97032 | 4.0053 5.4877 | −0.116 | 0.0007 |
| Our DFT code | r2scan+rvv10 (spin) | 500 | Cs16Sc1Fe1Co1Ga1H28 | 23.715 | 10 | −106941.95531 | 3.9427 5.4260 | −0.209 | 0.0016 |
| Our DFT code | r2scan+rvv10 (spin) | 500 | Cs16Sc1Fe1Co1Ga1H28 | 23.715 | 10 | −106941.95396 | 3.9454 5.4282 | −0.219 | 0.0013 |
| Our DFT code | r2scan+rvv10 (spin) | 500 | Cs16Sc1Fe1Co1Ga1H28 | 23.715 | 10 | −106941.95811 | 3.9423 5.4228 | −0.226 | 0.0022 |
| Our DFT code | r2scan+rvv10 (spin) | 500 | Cs16Sc1Fe1Co1Ga1H28 | 23.480 | 10 | −106941.97117 | 4.0100 5.4937 | −0.130 | 0.0009 |
| Our DFT code | r2scan+rvv10 (spin) | 500 | Cs16Sc1Fe1Co1Ga1H28 | 23.480 | 10 | −106941.96744 | 4.0031 5.4866 | −0.112 | 0.0015 |
| Our DFT code | r2scan+rvv10 (spin) | 500 | Cs16Sc1Fe1Co1Ga1H28 | 23.095 | 10 | −106941.97982 | 4.1189 5.6000 | 0.020 | 0.0007 |
| Our DFT code | r2scan+rvv10 (spin) | 500 | Cs16Sc1Fe1Co1Ga1H28 | 23.160 | 10 | −106941.98056 | 4.0990 5.5814 | −0.003 | 0.0015 |
| Our DFT code | r2scan+rvv10 (spin) | 500 | Cs16Sc1Fe1Co1Ga1H28 | 23.151 | 10 | −106941.98064 | 4.1021 5.5841 | −0.000 | 0.0006 |
| Our DFT code | r2scan+rvv10 (spin) | 500 | Cs16Sc1Fe1Co1Ga1H28 | 22.169 | 10 | −106941.78192 | 4.4061 5.8754 | 0.560 | 0.0017 |
| Our DFT code | r2scan+rvv10 (spin) | 500 | Cs16Sc1Fe1Co1Ga1H28 | 22.622 | 10 | −106941.89369 | 4.2676 5.7429 | 0.300 | 0.0020 |
| Our DFT code | r2scan+rvv10 (spin) | 500 | Cs16Sc1Fe1Co1Ga1H28 | 23.166 | 10 | −106941.93695 | 4.1118 5.5900 | 0.027 | 0.0021 |
| Our DFT code | r2scan+rvv10 (spin) | 500 | Cs16Sc1Fe1Co1Ga1H28 | 23.221 | 10 | −106941.93877 | 4.0948 5.5728 | 0.008 | 0.0022 |
| Our DFT code | r2scan+rvv10 (spin) | 500 | Cs16Sc1Fe1Co1Ga1H28 | 23.241 | 10 | −106941.93891 | 4.0889 5.5668 | 0.001 | 0.0010 |
| Our DFT code | r2scan+rvv10 (spin) | 500 | Cs16Sc1Fe1Co1Ga1H28 | 22.823 | 10 | −106941.95509 | 4.2022 5.6810 | 0.162 | 0.0013 |
| Our DFT code | r2scan+rvv10 (spin) | 500 | Cs16Sc1Fe1Co1Ga1H28 | 23.275 | 10 | −106941.96934 | 4.0679 5.5484 | −0.030 | 0.0016 |
| Our DFT code | r2scan+rvv10 (spin) | 500 | Cs16Sc1Fe1Co1Ga1H28 | 23.198 | 10 | −106941.97047 | 4.0916 5.5726 | −0.005 | 0.0014 |
| Our DFT code | r2scan+rvv10 (spin) | 500 | Cs16Sc1Fe1Co1Ga1H28 | 23.182 | 10 | −106941.97051 | 4.0966 5.5778 | 0.000 | 0.0016 |
| Our DFT code | r2scan+rvv10 (spin) | 500 | Cs16Sc1Fe1Co1Ga1H28 | 23.214 | 10 | −106941.95662 | 4.0917 5.5715 | −0.000 | 0.0009 |
| Our DFT code | r2scan+rvv10 (spin) | 500 | Cs16Sc1Fe1Co1Ga1H28 | 23.245 | 10 | −106941.93893 | 4.0878 5.5660 | −0.000 | 0.0017 |
| Our DFT code | r2scan+rvv10 (spin) | 500 | Cs16Sc1Fe1Co1Ga1H28 | 23.277 | 10 | −106941.91749 | 4.0846 5.5611 | −0.002 | 0.0022 |
| Our DFT code | r2scan+rvv10 (spin) | 500 | Cs16Sc1Fe1Co1Ga1H28 | 23.272 | 10 | −106941.91748 | 4.0859 5.5618 | 0.002 | 0.0017 |
| Our DFT code | r2scan+rvv10 (spin) | 500 | Cs16Sc1Fe1Co1Ga1H28 | 23.299 | 10 | −106941.89221 | 4.0849 5.5584 | −0.001 | 0.0019 |
| Our DFT code | r2scan+rvv10 (spin) | 500 | Cs16Sc1Fe1Co1Ga1H28 | 23.325 | 10 | −106941.86316 | 4.0846 5.5553 | −0.002 | 0.0020 |
| Our DFT code | r2scan+rvv10 (spin) | 500 | Cs16Sc1Fe1Co1Ga1H28 | 23.316 | 10 | −106941.86306 | 4.0872 5.5585 | 0.001 | 0.0014 |
| Our DFT code | r2scan+rvv10 (spin) | 500 | Cs16Sc1Fe1Co1Ga1H28 | 23.334 | 10 | −106941.83004 | 4.0899 5.5589 | 0.000 | 0.0008 |
| Our DFT code | r2scan+rvv10 (spin) | 500 | Cs16Sc1Fe1Co1Ga1H28 | 23.338 | 10 | −106941.83014 | 4.0887 5.5577 | −0.000 | 0.0006 |
| Our DFT code | r2scan+rvv10 (spin) | 500 | Cs16Sc1Fe1Co1Ga1H28 | 23.359 | 10 | −106941.79347 | 4.0910 5.5570 | −0.001 | 0.0004 |
| Our DFT code | r2scan+rvv10 (spin) | 500 | Cs16Sc1Fe1Co1Ga1H28 | 23.380 | 10 | −106941.75312 | 4.0938 5.5569 | −0.001 | 0.0011 |
| Our DFT code | r2scan+rvv10 (spin) | 500 | Cs16Sc1Fe1Co1Ga1H28 | 23.378 | 10 | −106941.75288 | 4.0945 5.5574 | −0.000 | 0.0008 |
| Our DFT code | r2scan+rvv10 (spin) | 500 | Cs16Sc1Fe1Co1Ga1H28 | 23.396 | 10 | −106941.70875 | 4.0973 5.5576 | 0.002 | 0.0017 |
| Our DFT code | r2scan+rvv10 (spin) | 500 | Cs16Sc1Fe1Co1Ga1H28 | 23.400 | 10 | −106941.70861 | 4.0968 5.5572 | −0.000 | 0.0013 |
| Our DFT code | r2scan+rvv10 (spin) | 500 | Cs16Sc1Fe1Co1Ga1H28 | 23.421 | 10 | −106941.66112 | 4.0989 5.5567 | 0.001 | 0.0014 |
| Our DFT code | r2scan+rvv10 (spin) | 500 | Cs16Sc1Fe1Co1Ga1H28 | 23.508 | 10 | −106941.44783 | 4.1053 5.5577 | −0.008 | 0.0015 |
| Our DFT code | r2scan+rvv10 (spin) | 500 | Cs16Sc1Fe1Co1Ga1H28 | 23.488 | 10 | −106941.44772 | 4.1124 5.5637 | 0.001 | 0.0008 |
| Our DFT code | r2scan+rvv10 (spin) | 500 | Cs16Sc1Fe1Co1Ga1H28 | 23.486 | 10 | −106941.44719 | 4.1137 5.5647 | 0.002 | 0.0013 |
| Our DFT code | r2scan+rvv10 (spin) | 500 | Cs16Sc1Fe1Co1Ga1H28 | 23.549 | 10 | −106941.26906 | 4.1789 5.6691 | −0.118 | 0.0023 |
| Our DFT code | r2scan+rvv10 (spin) | 500 | Cs16Sc1Fe1Co1Ga1H28 | 23.286 | 10 | −106941.31161 | 4.2926 5.7658 | −0.030 | 0.0019 |
| Our DFT code | r2scan+rvv10 (spin) | 500 | Cs16Sc1Fe1Co1Ga1H28 | 22.919 | 10 | −106941.35348 | 4.4549 5.9201 | 0.095 | 0.0014 |
| Our DFT code | r2scan+rvv10 (spin) | 500 | Cs16Sc1Fe1Co1Ga1H28 | 22.861 | 10 | −106941.36852 | 4.4956 5.9605 | 0.151 | 0.0015 |
| Our DFT code | r2scan+rvv10 (spin) | 500 | Cs16Sc1Fe1Co1Ga1H28 | 23.094 | 10 | −106941.39055 | 4.4526 5.9275 | 0.090 | 0.0019 |
| Our DFT code | r2scan+rvv10 (spin) | 500 | Cs16Sc1Fe1Co1Ga1H28 | 23.247 | 10 | −106941.39487 | 4.4033 5.8818 | 0.021 | 0.0021 |
| Our DFT code | r2scan+rvv10 (spin) | 500 | Cs16Sc1Fe1Co1Ga1H28 | 23.291 | 10 | −106941.39466 | 4.3902 5.8702 | −0.001 | 0.0015 |
| Our DFT code | r2scan+rvv10 (spin) | 500 | Cs16Sc1Fe1Co1Ga1H28 | 23.454 | 10 | −106941.55784 | 4.1065 5.5600 | 0.004 | 0.0020 |
| Our DFT code | r2scan+rvv10 (spin) | 500 | Cs16Sc1Fe1Co1Ga1H28 | 23.463 | 10 | −106941.55750 | 4.1041 5.5574 | −0.000 | 0.0010 |
| Our DFT code | r2scan+rvv10 (spin) | 500 | Cs16Sc1Fe1Co1Ga1H28 | 23.518 | 10 | −106941.34038 | 4.1089 5.5907 | −0.016 | 0.0015 |
| Our DFT code | r2scan+rvv10 (spin) | 500 | Cs16Sc1Fe1Co1Ga1H28 | 23.492 | 10 | −106941.34320 | 4.1158 5.5970 | −0.005 | 0.0014 |
| Our DFT code | r2scan+rvv10 (spin) | 500 | Cs16Sc1Fe1Co1Ga1H28 | 23.479 | 10 | −106941.34375 | 4.1190 5.5999 | −0.002 | 0.0015 |
| Our DFT code | r2scan+rvv10 (spin) | 500 | Cs16Sc1Fe1Co1Ga1H28 | 23.475 | 10 | −106941.50307 | 4.1092 5.5612 | 0.000 | 0.0023 |
| Our DFT code | r2scan+rvv10 (spin) | 500 | Cs16Sc1Fe1Co1Ga1H28 | 23.483 | 10 | −106941.39613 | 4.1111 5.5871 | 0.003 | 0.0019 |
| Our DFT code | r2scan+rvv10 (spin) | 500 | Cs16Sc1Fe1Co1Ga1H28 | 23.488 | 10 | −106941.39404 | 4.1110 5.5902 | 0.001 | 0.0014 |
